# Phonons of F1 in DFT: MgAlAt5

Calculated with VASP (r²SCAN+rVV10) and phonopy.

## The displacements

| Run | Atom | Displacement (Å) | Energy above the undisplaced cell (meV) | Restoring force over displacement (eV/Å²) | Electronic steps |
| --- | --- | --- | --- | --- | --- |
| 1 | Mg 1 | 0.0200 −0.0000 0.0000 | 0.42 | 5.212 | 13 |
| 2 | Mg 1 | −0.0000 0.0200 −0.0001 | 0.91 | 5.364 | 13 |
| 3 | Mg 1 | −0.0000 −0.0073 0.0186 | 0.91 | 3.742 | 12 |
| 4 | Mg 2 | 0.0200 −0.0000 0.0000 | 0.94 | 5.048 | 14 |
| 5 | Mg 2 | −0.0000 0.0200 −0.0001 | 1.17 | 5.345 | 12 |
| 6 | Mg 2 | −0.0000 −0.0073 0.0186 | 0.93 | 3.740 | 14 |
| 7 | Mg 3 | 0.0200 −0.0000 0.0000 | 0.33 | 3.028 | 12 |
| 8 | Mg 3 | −0.0000 0.0200 −0.0001 | 0.50 | 2.535 | 13 |
| 9 | Mg 3 | −0.0000 −0.0073 0.0186 | 0.81 | 2.649 | 12 |
| 10 | Mg 4 | 0.0200 −0.0000 0.0000 | 0.35 | 3.041 | 13 |
| 11 | Mg 4 | −0.0000 0.0200 −0.0001 | 0.70 | 2.509 | 14 |
| 12 | Mg 4 | −0.0000 −0.0073 0.0186 | 0.41 | 2.611 | 12 |
| 13 | Al 5 | 0.0200 −0.0000 0.0000 | 2.22 | 10.246 | 19 |
| 14 | Al 5 | −0.0000 0.0200 −0.0001 | 2.07 | 7.291 | 15 |
| 15 | Al 5 | −0.0000 −0.0073 0.0186 | 1.39 | 6.929 | 13 |
| 16 | Al 6 | 0.0200 −0.0000 0.0000 | 2.38 | 9.875 | 13 |
| 17 | Al 6 | −0.0000 0.0200 −0.0001 | 2.14 | 7.384 | 14 |
| 18 | Al 6 | −0.0000 −0.0073 0.0186 | 1.07 | 7.006 | 12 |
| 19 | Al 7 | 0.0200 −0.0000 0.0000 | 0.95 | 7.291 | 15 |
| 20 | Al 7 | −0.0000 0.0200 −0.0001 | 1.74 | 8.759 | 14 |
| 21 | Al 7 | −0.0000 −0.0073 0.0186 | 1.58 | 8.609 | 12 |
| 22 | Al 8 | 0.0200 −0.0000 0.0000 | 1.26 | 7.068 | 16 |
| 23 | Al 8 | −0.0000 0.0200 −0.0001 | 1.68 | 8.683 | 13 |
| 24 | Al 8 | −0.0000 −0.0073 0.0186 | 2.24 | 8.617 | 14 |
| 25 | At 9 | 0.0200 −0.0000 0.0000 | 1.40 | 5.183 | 14 |
| 26 | At 9 | −0.0000 0.0200 −0.0001 | 0.51 | 2.720 | 12 |
| 27 | At 9 | −0.0000 −0.0073 0.0186 | 0.29 | 1.298 | 13 |
| 28 | At 10 | 0.0200 −0.0000 0.0000 | 1.28 | 5.656 | 12 |
| 29 | At 10 | −0.0000 0.0200 −0.0001 | 1.13 | 2.743 | 13 |
| 30 | At 10 | −0.0000 −0.0073 0.0186 | 0.06 | 1.305 | 13 |
| 31 | At 11 | 0.0200 −0.0000 0.0000 | 1.26 | 3.545 | 14 |
| 32 | At 11 | −0.0000 0.0200 −0.0001 | 1.41 | 4.471 | 13 |
| 33 | At 11 | −0.0000 −0.0073 0.0186 | 0.10 | 2.291 | 14 |
| 34 | At 12 | 0.0200 −0.0000 0.0000 | 0.83 | 3.501 | 12 |
| 35 | At 12 | −0.0000 0.0200 −0.0001 | 0.85 | 4.398 | 12 |
| 36 | At 12 | −0.0000 −0.0073 0.0186 | 0.63 | 2.333 | 14 |
| 37 | At 13 | 0.0200 −0.0000 0.0000 | 0.57 | 1.553 | 13 |
| 38 | At 13 | −0.0000 0.0200 −0.0001 | 0.75 | 3.704 | 14 |
| 39 | At 13 | −0.0000 −0.0073 0.0186 | 0.38 | 3.305 | 14 |
| 40 | At 14 | 0.0200 −0.0000 0.0000 | 0.44 | 1.632 | 13 |
| 41 | At 14 | −0.0000 0.0200 −0.0001 | 0.38 | 4.082 | 12 |
| 42 | At 14 | −0.0000 −0.0073 0.0186 | 0.31 | 3.281 | 12 |
| 43 | At 15 | 0.0200 −0.0000 0.0000 | 0.19 | 2.498 | 13 |
| 44 | At 15 | −0.0000 0.0200 −0.0001 | 0.75 | 4.028 | 14 |
| 45 | At 15 | −0.0000 −0.0073 0.0186 | 1.47 | 5.201 | 13 |
| 46 | At 16 | 0.0200 −0.0000 0.0000 | 0.35 | 2.242 | 13 |
| 47 | At 16 | −0.0000 0.0200 −0.0001 | 0.56 | 4.274 | 10 |
| 48 | At 16 | −0.0000 −0.0073 0.0186 | 0.65 | 5.127 | 15 |
| 49 | At 17 | 0.0200 −0.0000 0.0000 | 1.49 | 7.852 | 13 |
| 50 | At 17 | −0.0000 0.0200 −0.0001 | 0.50 | 1.532 | 13 |
| 51 | At 17 | −0.0000 −0.0073 0.0186 | −0.03 | 1.167 | 12 |
| 52 | At 18 | 0.0200 −0.0000 0.0000 | 1.45 | 8.075 | 13 |
| 53 | At 18 | −0.0000 0.0200 −0.0001 | 0.20 | 1.559 | 12 |
| 54 | At 18 | −0.0000 −0.0073 0.0186 | 0.26 | 1.195 | 13 |
| 55 | At 19 | 0.0200 −0.0000 0.0000 | 0.63 | 3.832 | 13 |
| 56 | At 19 | −0.0000 0.0200 −0.0001 | 0.82 | 4.460 | 12 |
| 57 | At 19 | −0.0000 −0.0073 0.0186 | 1.30 | 4.250 | 13 |
| 58 | At 20 | 0.0200 −0.0000 0.0000 | 0.52 | 3.503 | 13 |
| 59 | At 20 | −0.0000 0.0200 −0.0001 | 0.26 | 4.469 | 13 |
| 60 | At 20 | −0.0000 −0.0073 0.0186 | 1.27 | 4.182 | 14 |
| 61 | At 21 | 0.0200 −0.0000 0.0000 | 0.19 | 2.095 | 12 |
| 62 | At 21 | −0.0000 0.0200 −0.0001 | 1.10 | 5.304 | 13 |
| 63 | At 21 | −0.0000 −0.0073 0.0186 | 0.51 | 3.313 | 14 |
| 64 | At 22 | 0.0200 −0.0000 0.0000 | 0.03 | 1.105 | 20 |
| 65 | At 22 | −0.0000 0.0200 −0.0001 | 0.44 | 4.231 | 13 |
| 66 | At 22 | −0.0000 −0.0073 0.0186 | 0.77 | 2.920 | 12 |
| 67 | At 23 | 0.0200 −0.0000 0.0000 | 1.22 | 3.647 | 12 |
| 68 | At 23 | −0.0000 0.0200 −0.0001 | 0.54 | 2.597 | 12 |
| 69 | At 23 | −0.0000 −0.0073 0.0186 | 0.73 | 5.745 | 14 |
| 70 | At 24 | 0.0200 −0.0000 0.0000 | 0.37 | 3.578 | 13 |
| 71 | At 24 | −0.0000 0.0200 −0.0001 | 0.52 | 2.705 | 13 |
| 72 | At 24 | −0.0000 −0.0073 0.0186 | 1.04 | 5.391 | 20 |
| 73 | At 25 | 0.0200 −0.0000 0.0000 | 0.29 | 1.190 | 15 |
| 74 | At 25 | −0.0000 0.0200 −0.0001 | 0.85 | 4.287 | 13 |
| 75 | At 25 | −0.0000 −0.0073 0.0186 | 0.81 | 2.875 | 12 |
| 76 | At 26 | 0.0200 −0.0000 0.0000 | 0.69 | 2.044 | 14 |
| 77 | At 26 | −0.0000 0.0200 −0.0001 | 1.26 | 5.356 | 12 |
| 78 | At 26 | −0.0000 −0.0073 0.0186 | 0.59 | 3.196 | 12 |
| 79 | At 27 | 0.0200 −0.0000 0.0000 | 1.72 | 6.512 | 14 |
| 80 | At 27 | −0.0000 0.0200 −0.0001 | −0.16 | 1.641 | 14 |
| 81 | At 27 | −0.0000 −0.0073 0.0186 | 0.65 | 2.610 | 13 |
| 82 | At 28 | 0.0200 −0.0000 0.0000 | 1.84 | 6.422 | 13 |
| 83 | At 28 | −0.0000 0.0200 −0.0001 | 0.25 | 1.737 | 13 |
| 84 | At 28 | −0.0000 −0.0073 0.0186 | 0.64 | 2.617 | 12 |
| 85 | Mg 1 | −0.0200 0.0000 −0.0000 | 1.63 | 4.949 | 12 |
| 86 | Mg 1 | 0.0000 −0.0200 0.0001 | 1.28 | 5.518 | 15 |
| 87 | Mg 1 | 0.0000 0.0073 −0.0186 | 0.61 | 3.831 | 14 |
| 88 | Mg 2 | −0.0200 0.0000 −0.0000 | 1.14 | 5.279 | 12 |
| 89 | Mg 2 | 0.0000 −0.0200 0.0001 | 1.02 | 5.495 | 12 |
| 90 | Mg 2 | 0.0000 0.0073 −0.0186 | 0.57 | 3.837 | 14 |
| 91 | Mg 3 | −0.0200 0.0000 −0.0000 | 0.89 | 3.028 | 13 |
| 92 | Mg 3 | 0.0000 −0.0200 0.0001 | 0.51 | 2.469 | 15 |
| 93 | Mg 3 | 0.0000 0.0073 −0.0186 | 0.27 | 2.684 | 18 |
| 94 | Mg 4 | −0.0200 0.0000 −0.0000 | 0.88 | 3.027 | 12 |
| 95 | Mg 4 | 0.0000 −0.0200 0.0001 | 0.29 | 2.443 | 14 |
| 96 | Mg 4 | 0.0000 0.0073 −0.0186 | 0.65 | 2.629 | 13 |
| 97 | Al 5 | −0.0200 0.0000 −0.0000 | 1.79 | 9.891 | 13 |
| 98 | Al 5 | 0.0000 −0.0200 0.0001 | 0.87 | 7.374 | 12 |
| 99 | Al 5 | 0.0000 0.0073 −0.0186 | 1.42 | 7.084 | 12 |
| 100 | Al 6 | −0.0200 0.0000 −0.0000 | 1.67 | 10.301 | 12 |
| 101 | Al 6 | 0.0000 −0.0200 0.0001 | 0.84 | 7.457 | 14 |
| 102 | Al 6 | 0.0000 0.0073 −0.0186 | 1.79 | 7.157 | 10 |
| 103 | Al 7 | −0.0200 0.0000 −0.0000 | 1.89 | 6.943 | 14 |
| 104 | Al 7 | 0.0000 −0.0200 0.0001 | 1.74 | 8.610 | 14 |
| 105 | Al 7 | 0.0000 0.0073 −0.0186 | 1.81 | 8.289 | 13 |
| 106 | Al 8 | −0.0200 0.0000 −0.0000 | 1.63 | 7.413 | 12 |
| 107 | Al 8 | 0.0000 −0.0200 0.0001 | 1.77 | 8.535 | 13 |
| 108 | Al 8 | 0.0000 0.0073 −0.0186 | 1.15 | 8.307 | 13 |
| 109 | At 9 | −0.0200 0.0000 −0.0000 | 0.77 | 5.527 | 13 |
| 110 | At 9 | 0.0000 −0.0200 0.0001 | 0.61 | 2.846 | 13 |
| 111 | At 9 | 0.0000 0.0073 −0.0186 | 0.23 | 1.355 | 14 |
| 112 | At 10 | −0.0200 0.0000 −0.0000 | 0.93 | 5.272 | 13 |
| 113 | At 10 | 0.0000 −0.0200 0.0001 | −0.01 | 2.832 | 14 |
| 114 | At 10 | 0.0000 0.0073 −0.0186 | 0.47 | 1.244 | 13 |
| 115 | At 11 | −0.0200 0.0000 −0.0000 | 0.17 | 3.499 | 13 |
| 116 | At 11 | 0.0000 −0.0200 0.0001 | 0.41 | 4.464 | 13 |
| 117 | At 11 | 0.0000 0.0073 −0.0186 | 0.85 | 2.347 | 13 |
| 118 | At 12 | −0.0200 0.0000 −0.0000 | 0.60 | 3.552 | 14 |
| 119 | At 12 | 0.0000 −0.0200 0.0001 | 0.93 | 4.391 | 12 |
| 120 | At 12 | 0.0000 0.0073 −0.0186 | 0.29 | 2.344 | 13 |
| 121 | At 13 | −0.0200 0.0000 −0.0000 | 0.07 | 1.599 | 12 |
| 122 | At 13 | 0.0000 −0.0200 0.0001 | 0.81 | 4.021 | 15 |
| 123 | At 13 | 0.0000 0.0073 −0.0186 | 0.93 | 3.229 | 13 |
| 124 | At 14 | −0.0200 0.0000 −0.0000 | 0.20 | 1.543 | 14 |
| 125 | At 14 | 0.0000 −0.0200 0.0001 | 1.20 | 3.710 | 12 |
| 126 | At 14 | 0.0000 0.0073 −0.0186 | 1.00 | 3.230 | 13 |
| 127 | At 15 | −0.0200 0.0000 −0.0000 | 0.80 | 2.482 | 14 |
| 128 | At 15 | 0.0000 −0.0200 0.0001 | 0.89 | 4.011 | 13 |
| 129 | At 15 | 0.0000 0.0073 −0.0186 | 0.65 | 5.274 | 13 |
| 130 | At 16 | −0.0200 0.0000 −0.0000 | 0.66 | 2.520 | 14 |
| 131 | At 16 | 0.0000 −0.0200 0.0001 | 1.09 | 3.924 | 13 |
| 132 | At 16 | 0.0000 0.0073 −0.0186 | 1.43 | 5.245 | 13 |
| 133 | At 17 | −0.0200 0.0000 −0.0000 | 1.72 | 7.979 | 12 |
| 134 | At 17 | 0.0000 −0.0200 0.0001 | 0.15 | 1.640 | 13 |
| 135 | At 17 | 0.0000 0.0073 −0.0186 | 0.50 | 1.195 | 15 |
| 136 | At 18 | −0.0200 0.0000 −0.0000 | 1.74 | 7.732 | 13 |
| 137 | At 18 | 0.0000 −0.0200 0.0001 | 0.46 | 1.630 | 14 |
| 138 | At 18 | 0.0000 0.0073 −0.0186 | 0.22 | 1.190 | 14 |
| 139 | At 19 | −0.0200 0.0000 −0.0000 | 0.92 | 3.641 | 12 |
| 140 | At 19 | 0.0000 −0.0200 0.0001 | 1.00 | 4.540 | 12 |
| 141 | At 19 | 0.0000 0.0073 −0.0186 | 0.36 | 3.842 | 12 |
| 142 | At 20 | −0.0200 0.0000 −0.0000 | 1.03 | 4.124 | 12 |
| 143 | At 20 | 0.0000 −0.0200 0.0001 | 1.52 | 4.599 | 12 |
| 144 | At 20 | 0.0000 0.0073 −0.0186 | 0.35 | 4.128 | 15 |
| 145 | At 21 | −0.0200 0.0000 −0.0000 | 0.72 | 2.256 | 14 |
| 146 | At 21 | 0.0000 −0.0200 0.0001 | 1.06 | 5.390 | 13 |
| 147 | At 21 | 0.0000 0.0073 −0.0186 | 0.85 | 3.653 | 14 |
| 148 | At 22 | −0.0200 0.0000 −0.0000 | 0.43 | 1.185 | 12 |
| 149 | At 22 | 0.0000 −0.0200 0.0001 | 1.27 | 4.256 | 13 |
| 150 | At 22 | 0.0000 0.0073 −0.0186 | 0.45 | 3.045 | 13 |
| 151 | At 23 | −0.0200 0.0000 −0.0000 | 0.24 | 3.504 | 12 |
| 152 | At 23 | 0.0000 −0.0200 0.0001 | 0.56 | 2.781 | 12 |
| 153 | At 23 | 0.0000 0.0073 −0.0186 | 1.67 | 5.931 | 12 |
| 154 | At 24 | −0.0200 0.0000 −0.0000 | 1.10 | 3.622 | 12 |
| 155 | At 24 | 0.0000 −0.0200 0.0001 | 0.56 | 2.642 | 14 |
| 156 | At 24 | 0.0000 0.0073 −0.0186 | 1.31 | 5.948 | 12 |
| 157 | At 25 | −0.0200 0.0000 −0.0000 | 0.21 | 1.213 | 12 |
| 158 | At 25 | 0.0000 −0.0200 0.0001 | 0.87 | 4.233 | 12 |
| 159 | At 25 | 0.0000 0.0073 −0.0186 | 0.39 | 3.049 | 14 |
| 160 | At 26 | −0.0200 0.0000 −0.0000 | 0.19 | 2.095 | 12 |
| 161 | At 26 | 0.0000 −0.0200 0.0001 | 0.89 | 5.556 | 14 |
| 162 | At 26 | 0.0000 0.0073 −0.0186 | 0.77 | 3.395 | 13 |
| 163 | At 27 | −0.0200 0.0000 −0.0000 | 0.93 | 6.637 | 12 |
| 164 | At 27 | 0.0000 −0.0200 0.0001 | 0.83 | 1.655 | 13 |
| 165 | At 27 | 0.0000 0.0073 −0.0186 | 0.40 | 2.532 | 12 |
| 166 | At 28 | −0.0200 0.0000 −0.0000 | 0.73 | 6.479 | 13 |
| 167 | At 28 | 0.0000 −0.0200 0.0001 | 0.42 | 1.621 | 12 |
| 168 | At 28 | 0.0000 0.0073 −0.0186 | 0.39 | 2.501 | 12 |

## The run that the report quotes

```
DAV:   6    -0.124611935832E+04    0.87412E-05   -0.79887E-04  5376   0.229E-01    0.101E-01
DAV:   7    -0.124611938954E+04   -0.31216E-04   -0.19608E-04  5808   0.742E-02    0.537E-02
DAV:   8    -0.124611936720E+04    0.22331E-04   -0.45693E-05  5320   0.784E-02    0.446E-02
DAV:   9    -0.124611937481E+04   -0.76038E-05   -0.15605E-05  4984   0.233E-02    0.103E-02
DAV:  10    -0.124611936866E+04    0.61526E-05   -0.22109E-06  2728   0.193E-02    0.296E-02
DAV:  11    -0.124611937029E+04   -0.16363E-05   -0.13723E-06  2328   0.864E-03    0.127E-02
DAV:  12    -0.124611937060E+04   -0.31077E-06   -0.56599E-07  2048   0.786E-03
   1 F= -.12461194E+04 E0= -.12461194E+04  d E =-.186658E-21
```

```
  FREE ENERGIE OF THE ION-ELECTRON SYSTEM (eV)
  ---------------------------------------------------
  free  energy   TOTEN  =     -1246.11937060 eV

  energy  without entropy=    -1246.11937060  energy(sigma->0) =    -1246.11937060
 POSITION                                       TOTAL-FORCE (eV/Angst)
 -----------------------------------------------------------------------------------
      4.51105     -1.10238      7.18146         0.030993      0.016065      0.001305
      3.13511      1.59956      0.27061         0.010769     -0.002152     -0.015869
      5.78072      6.73809      6.36035         0.013810     -0.001211     -0.015038
      1.83293      4.04282     13.27184         0.015394     -0.011914      0.003754
      4.49920      2.26045      4.40420        -0.011607     -0.030569     -0.011921
      3.10403     -0.45231     11.32090         0.187577     -0.001314      0.031001
      0.51755      3.89541      9.72015         0.026741      0.001753      0.008363
      7.11080      6.59029      2.80847         0.008792      0.004883     -0.026515
      7.11163     -1.85184      6.51905        -0.015319      0.001365     -0.000407
      0.53307     -4.54622     13.42970        -0.009430     -0.028144     -0.000564
      3.27563      7.71156      7.65186        -0.027326     -0.025595      0.009433
      4.35192     10.41351      0.74243        -0.007346     -0.000600     -0.008313
      4.33321      3.90776      6.48728        -0.011885      0.003692      0.015639
      3.29970      1.19938     13.39645        -0.012371      0.018332      0.018333
      4.56719      0.75072      9.37745        -0.014642     -0.023382      0.008538
      3.04291      3.45110      2.45602         0.007726      0.013439      0.026477
      6.84740      1.54272      3.63511         0.006105     -0.009383      0.010623
      0.77491     -1.18110     10.56062        -0.126784     -0.033571     -0.041894
      4.64233     -2.61451     11.96790        -0.030045      0.039405     -0.027639
      2.98644      0.08796      5.04246         0.012255      0.030746     -0.011792
      6.85274      6.16965      9.21160         0.011957     -0.001311      0.007169
      7.11429      4.93832      0.80915         0.007222      0.019857     -0.000759
      0.54669      5.55187      5.02346        -0.024852      0.000037      0.025178
      7.08814      2.83563     11.94673         0.017368      0.000315      0.006154
      0.51508      2.24206      7.72443        -0.003151     -0.000440     -0.011569
      0.76425      8.88318      2.28824        -0.013240     -0.009090      0.001263
      4.62802      7.23844      3.59946        -0.019696      0.024654      0.003115
      3.00292      4.55478     10.51730        -0.029017      0.004133     -0.004065
 -----------------------------------------------------------------------------------
    total drift:                                0.000107      0.002217      0.002309
```

## Frequencies at the wave vectors that the supercell holds, in THz

Further known sources of error: the form of the fit or interpolation; the phonons' missing dipole–dipole term.
